# Phonons of S1 in DFT: Zr2Si3Se9O

Calculated with VASP (r²SCAN+rVV10) and phonopy.

## The displacements

| Run | Atom | Displacement (Å) | Energy above the undisplaced cell (meV) | Restoring force over displacement (eV/Å²) | Electronic steps |
| --- | --- | --- | --- | --- | --- |
| 1 | O 1 | 0.0000 −0.0200 0.0000 | 0.56 | 2.829 | 12 |
| 2 | O 1 | −0.0199 0.0024 0.0000 | 9.92 | 48.229 | 12 |
| 3 | O 1 | 0.0005 0.0000 −0.0200 | 1.87 | 9.551 | 13 |
| 4 | O 3 | 0.0000 −0.0200 0.0000 | 0.56 | 2.773 | 12 |
| 5 | O 3 | −0.0199 0.0024 0.0000 | 10.48 | 52.095 | 13 |
| 6 | O 3 | 0.0005 0.0000 −0.0200 | 1.51 | 7.860 | 13 |
| 7 | O 5 | 0.0000 −0.0200 0.0000 | 0.57 | 2.862 | 13 |
| 8 | O 5 | −0.0199 0.0024 0.0000 | 5.55 | 27.734 | 12 |
| 9 | O 5 | 0.0005 0.0000 −0.0200 | 5.71 | 29.748 | 13 |
| 10 | Si 7 | 0.0000 −0.0200 0.0000 | 2.95 | 14.697 | 12 |
| 11 | Si 7 | −0.0199 0.0024 0.0000 | 6.48 | 35.372 | 12 |
| 12 | Si 7 | 0.0005 0.0000 −0.0200 | 3.73 | 17.755 | 12 |
| 13 | Si 9 | 0.0000 −0.0200 0.0000 | 2.98 | 14.846 | 12 |
| 14 | Si 9 | −0.0199 0.0024 0.0000 | 6.79 | 33.009 | 12 |
| 15 | Si 9 | 0.0005 0.0000 −0.0200 | 3.22 | 18.015 | 12 |
| 16 | Si 11 | 0.0000 −0.0200 0.0000 | 2.62 | 13.083 | 12 |
| 17 | Si 11 | −0.0199 0.0024 0.0000 | 2.81 | 13.041 | 12 |
| 18 | Si 11 | 0.0005 0.0000 −0.0200 | 4.09 | 18.676 | 12 |
| 19 | Si 13 | 0.0000 −0.0200 0.0000 | 2.96 | 14.659 | 12 |
| 20 | Si 13 | −0.0199 0.0024 0.0000 | 6.45 | 34.416 | 12 |
| 21 | Si 13 | 0.0005 0.0000 −0.0200 | 4.11 | 19.725 | 12 |
| 22 | Si 15 | 0.0000 −0.0200 0.0000 | 2.93 | 14.561 | 12 |
| 23 | Si 15 | −0.0199 0.0024 0.0000 | 4.53 | 22.334 | 12 |
| 24 | Si 15 | 0.0005 0.0000 −0.0200 | 6.13 | 28.050 | 12 |
| 25 | Si 17 | 0.0000 −0.0200 0.0000 | 2.72 | 13.524 | 12 |
| 26 | Si 17 | −0.0199 0.0024 0.0000 | 2.68 | 16.001 | 12 |
| 27 | Si 17 | 0.0005 0.0000 −0.0200 | 3.22 | 16.229 | 12 |
| 28 | Si 19 | 0.0000 −0.0200 0.0000 | 2.96 | 14.818 | 12 |
| 29 | Si 19 | −0.0199 0.0024 0.0000 | 5.94 | 29.377 | 13 |
| 30 | Si 19 | 0.0005 0.0000 −0.0200 | 4.33 | 22.683 | 13 |
| 31 | Si 21 | 0.0000 −0.0200 0.0000 | 2.92 | 14.628 | 12 |
| 32 | Si 21 | −0.0199 0.0024 0.0000 | 6.46 | 31.070 | 13 |
| 33 | Si 21 | 0.0005 0.0000 −0.0200 | 3.79 | 20.283 | 12 |
| 34 | Si 23 | 0.0000 −0.0200 0.0000 | 2.65 | 13.229 | 12 |
| 35 | Si 23 | −0.0199 0.0024 0.0000 | 3.04 | 13.676 | 13 |
| 36 | Si 23 | 0.0005 0.0000 −0.0200 | 4.10 | 18.521 | 13 |
| 37 | Se 25 | 0.0000 −0.0200 0.0000 | 1.10 | 4.995 | 12 |
| 38 | Se 25 | −0.0199 0.0024 0.0000 | 1.38 | 7.450 | 12 |
| 39 | Se 25 | 0.0005 0.0000 −0.0200 | 2.43 | 12.226 | 13 |
| 40 | Se 27 | 0.0000 −0.0200 0.0000 | 2.41 | 12.193 | 12 |
| 41 | Se 27 | −0.0199 0.0024 0.0000 | 1.31 | 7.465 | 12 |
| 42 | Se 27 | 0.0005 0.0000 −0.0200 | 1.83 | 7.101 | 13 |
| 43 | Se 29 | 0.0000 −0.0200 0.0000 | 1.29 | 6.415 | 12 |
| 44 | Se 29 | −0.0199 0.0024 0.0000 | 1.07 | 6.774 | 12 |
| 45 | Se 29 | 0.0005 0.0000 −0.0200 | 2.97 | 12.590 | 12 |
| 46 | Se 31 | 0.0000 −0.0200 0.0000 | 2.25 | 11.180 | 12 |
| 47 | Se 31 | −0.0199 0.0024 0.0000 | 1.52 | 6.520 | 12 |
| 48 | Se 31 | 0.0005 0.0000 −0.0200 | 1.31 | 7.537 | 12 |
| 49 | Se 33 | 0.0000 −0.0200 0.0000 | 0.77 | 4.386 | 12 |
| 50 | Se 33 | −0.0199 0.0024 0.0000 | 2.66 | 12.126 | 12 |
| 51 | Se 33 | 0.0005 0.0000 −0.0200 | 1.86 | 9.738 | 12 |
| 52 | Se 35 | 0.0000 −0.0200 0.0000 | 1.08 | 5.318 | 12 |
| 53 | Se 35 | −0.0199 0.0024 0.0000 | 2.82 | 13.221 | 12 |
| 54 | Se 35 | 0.0005 0.0000 −0.0200 | 0.97 | 6.613 | 12 |
| 55 | Se 37 | 0.0000 −0.0200 0.0000 | 1.39 | 7.125 | 12 |
| 56 | Se 37 | −0.0199 0.0024 0.0000 | 0.81 | 6.173 | 12 |
| 57 | Se 37 | 0.0005 0.0000 −0.0200 | 1.73 | 10.150 | 12 |
| 58 | Se 39 | 0.0000 −0.0200 0.0000 | 1.53 | 7.512 | 12 |
| 59 | Se 39 | −0.0199 0.0024 0.0000 | 1.57 | 5.954 | 12 |
| 60 | Se 39 | 0.0005 0.0000 −0.0200 | 2.43 | 9.888 | 13 |
| 61 | Se 41 | 0.0000 −0.0200 0.0000 | 2.46 | 12.392 | 12 |
| 62 | Se 41 | −0.0199 0.0024 0.0000 | 1.32 | 5.714 | 12 |
| 63 | Se 41 | 0.0005 0.0000 −0.0200 | 1.97 | 8.487 | 12 |
| 64 | Se 43 | 0.0000 −0.0200 0.0000 | 0.99 | 5.007 | 12 |
| 65 | Se 43 | −0.0199 0.0024 0.0000 | 1.40 | 7.242 | 12 |
| 66 | Se 43 | 0.0005 0.0000 −0.0200 | 2.73 | 12.876 | 12 |
| 67 | Se 45 | 0.0000 −0.0200 0.0000 | 2.48 | 12.082 | 12 |
| 68 | Se 45 | −0.0199 0.0024 0.0000 | 2.05 | 11.930 | 12 |
| 69 | Se 45 | 0.0005 0.0000 −0.0200 | 0.39 | 2.265 | 12 |
| 70 | Se 47 | 0.0000 −0.0200 0.0000 | 0.88 | 4.916 | 12 |
| 71 | Se 47 | −0.0199 0.0024 0.0000 | 2.01 | 10.221 | 12 |
| 72 | Se 47 | 0.0005 0.0000 −0.0200 | 2.17 | 10.658 | 12 |
| 73 | Se 49 | 0.0000 −0.0200 0.0000 | 2.15 | 10.771 | 12 |
| 74 | Se 49 | −0.0199 0.0024 0.0000 | 0.38 | 1.963 | 12 |
| 75 | Se 49 | 0.0005 0.0000 −0.0200 | 1.94 | 11.338 | 12 |
| 76 | Se 51 | 0.0000 −0.0200 0.0000 | 1.07 | 5.153 | 12 |
| 77 | Se 51 | −0.0199 0.0024 0.0000 | 2.65 | 12.426 | 12 |
| 78 | Se 51 | 0.0005 0.0000 −0.0200 | 0.94 | 6.845 | 12 |
| 79 | Se 53 | 0.0000 −0.0200 0.0000 | 0.87 | 4.484 | 12 |
| 80 | Se 53 | −0.0199 0.0024 0.0000 | 1.60 | 7.606 | 13 |
| 81 | Se 53 | 0.0005 0.0000 −0.0200 | 2.69 | 13.708 | 12 |
| 82 | Se 55 | 0.0000 −0.0200 0.0000 | 1.67 | 8.117 | 12 |
| 83 | Se 55 | −0.0199 0.0024 0.0000 | 1.28 | 8.740 | 12 |
| 84 | Se 55 | 0.0005 0.0000 −0.0200 | 1.83 | 8.763 | 12 |
| 85 | Se 57 | 0.0000 −0.0200 0.0000 | 1.38 | 6.924 | 12 |
| 86 | Se 57 | −0.0199 0.0024 0.0000 | 2.18 | 8.160 | 12 |
| 87 | Se 57 | 0.0005 0.0000 −0.0200 | 1.35 | 7.476 | 12 |
| 88 | Se 59 | 0.0000 −0.0200 0.0000 | 2.49 | 12.740 | 12 |
| 89 | Se 59 | −0.0199 0.0024 0.0000 | 1.98 | 8.682 | 12 |
| 90 | Se 59 | 0.0005 0.0000 −0.0200 | 1.24 | 5.609 | 12 |
| 91 | Se 61 | 0.0000 −0.0200 0.0000 | 1.33 | 6.609 | 12 |
| 92 | Se 61 | −0.0199 0.0024 0.0000 | 1.83 | 9.767 | 12 |
| 93 | Se 61 | 0.0005 0.0000 −0.0200 | 2.46 | 10.644 | 12 |
| 94 | Se 63 | 0.0000 −0.0200 0.0000 | 2.41 | 12.047 | 12 |
| 95 | Se 63 | −0.0199 0.0024 0.0000 | 1.81 | 9.935 | 12 |
| 96 | Se 63 | 0.0005 0.0000 −0.0200 | 1.04 | 4.177 | 12 |
| 97 | Se 65 | 0.0000 −0.0200 0.0000 | 1.29 | 6.435 | 12 |
| 98 | Se 65 | −0.0199 0.0024 0.0000 | 1.06 | 6.870 | 12 |
| 99 | Se 65 | 0.0005 0.0000 −0.0200 | 2.80 | 12.389 | 12 |
| 100 | Se 67 | 0.0000 −0.0200 0.0000 | 2.16 | 10.699 | 12 |
| 101 | Se 67 | −0.0199 0.0024 0.0000 | 0.49 | 2.202 | 12 |
| 102 | Se 67 | 0.0005 0.0000 −0.0200 | 1.96 | 11.241 | 12 |
| 103 | Se 69 | 0.0000 −0.0200 0.0000 | 0.86 | 4.409 | 12 |
| 104 | Se 69 | −0.0199 0.0024 0.0000 | 2.77 | 14.017 | 12 |
| 105 | Se 69 | 0.0005 0.0000 −0.0200 | 1.41 | 7.069 | 12 |
| 106 | Se 71 | 0.0000 −0.0200 0.0000 | 1.00 | 5.400 | 12 |
| 107 | Se 71 | −0.0199 0.0024 0.0000 | 2.64 | 11.937 | 12 |
| 108 | Se 71 | 0.0005 0.0000 −0.0200 | 1.23 | 8.296 | 12 |
| 109 | Se 73 | 0.0000 −0.0200 0.0000 | 1.50 | 7.205 | 12 |
| 110 | Se 73 | −0.0199 0.0024 0.0000 | 0.90 | 6.202 | 12 |
| 111 | Se 73 | 0.0005 0.0000 −0.0200 | 1.58 | 10.186 | 12 |
| 112 | Se 75 | 0.0000 −0.0200 0.0000 | 1.39 | 7.463 | 12 |
| 113 | Se 75 | −0.0199 0.0024 0.0000 | 1.43 | 5.688 | 12 |
| 114 | Se 75 | 0.0005 0.0000 −0.0200 | 2.49 | 10.323 | 12 |
| 115 | Se 77 | 0.0000 −0.0200 0.0000 | 2.49 | 12.334 | 12 |
| 116 | Se 77 | −0.0199 0.0024 0.0000 | 0.49 | 2.357 | 12 |
| 117 | Se 77 | 0.0005 0.0000 −0.0200 | 2.67 | 12.311 | 12 |
| 118 | Zr 79 | 0.0000 −0.0200 0.0000 | 2.50 | 12.155 | 12 |
| 119 | Zr 79 | −0.0199 0.0024 0.0000 | 3.02 | 11.220 | 12 |
| 120 | Zr 79 | 0.0005 0.0000 −0.0200 | 1.39 | 8.877 | 12 |
| 121 | Zr 81 | 0.0000 −0.0200 0.0000 | 2.50 | 11.816 | 12 |
| 122 | Zr 81 | −0.0199 0.0024 0.0000 | 1.31 | 10.706 | 12 |
| 123 | Zr 81 | 0.0005 0.0000 −0.0200 | 2.14 | 10.516 | 12 |
| 124 | Zr 83 | 0.0000 −0.0200 0.0000 | 2.66 | 12.366 | 12 |
| 125 | Zr 83 | −0.0199 0.0024 0.0000 | 1.69 | 9.924 | 12 |
| 126 | Zr 83 | 0.0005 0.0000 −0.0200 | 1.66 | 11.328 | 12 |
| 127 | Zr 85 | 0.0000 −0.0200 0.0000 | 2.53 | 12.649 | 12 |
| 128 | Zr 85 | −0.0199 0.0024 0.0000 | 2.62 | 11.059 | 12 |
| 129 | Zr 85 | 0.0005 0.0000 −0.0200 | 2.48 | 10.436 | 12 |
| 130 | Zr 87 | 0.0000 −0.0200 0.0000 | 2.45 | 12.166 | 12 |
| 131 | Zr 87 | −0.0199 0.0024 0.0000 | 2.97 | 10.442 | 12 |
| 132 | Zr 87 | 0.0005 0.0000 −0.0200 | 1.93 | 9.118 | 12 |
| 133 | Zr 89 | 0.0000 −0.0200 0.0000 | 2.44 | 12.037 | 12 |
| 134 | Zr 89 | −0.0199 0.0024 0.0000 | 1.33 | 10.528 | 12 |
| 135 | Zr 89 | 0.0005 0.0000 −0.0200 | 1.96 | 10.123 | 12 |
| 136 | O 1 | 0.0000 0.0200 0.0000 | 0.55 | 2.728 | 12 |
| 137 | O 1 | 0.0199 −0.0024 −0.0000 | 9.58 | 49.285 | 12 |
| 138 | O 1 | −0.0005 0.0000 0.0200 | 1.97 | 9.621 | 12 |
| 139 | O 3 | 0.0000 0.0200 0.0000 | 0.54 | 2.739 | 12 |
| 140 | O 3 | 0.0199 −0.0024 −0.0000 | 10.23 | 51.521 | 12 |
| 141 | O 3 | −0.0005 0.0000 0.0200 | 1.72 | 8.167 | 12 |
| 142 | O 5 | 0.0000 0.0200 0.0000 | 0.58 | 2.861 | 12 |
| 143 | O 5 | 0.0199 −0.0024 −0.0000 | 5.91 | 29.558 | 13 |
| 144 | O 5 | −0.0005 0.0000 0.0200 | 5.81 | 27.848 | 12 |
| 145 | Si 7 | 0.0000 0.0200 0.0000 | 2.92 | 14.693 | 12 |
| 146 | Si 7 | 0.0199 −0.0024 −0.0000 | 6.97 | 31.890 | 13 |
| 147 | Si 7 | −0.0005 0.0000 0.0200 | 3.22 | 17.000 | 12 |
| 148 | Si 9 | 0.0000 0.0200 0.0000 | 2.96 | 14.848 | 12 |
| 149 | Si 9 | 0.0199 −0.0024 −0.0000 | 7.08 | 36.366 | 12 |
| 150 | Si 9 | −0.0005 0.0000 0.0200 | 3.79 | 17.040 | 12 |
| 151 | Si 11 | 0.0000 0.0200 0.0000 | 2.62 | 13.082 | 12 |
| 152 | Si 11 | 0.0199 −0.0024 −0.0000 | 2.48 | 13.424 | 12 |
| 153 | Si 11 | −0.0005 0.0000 0.0200 | 3.43 | 18.905 | 12 |
| 154 | Si 13 | 0.0000 0.0200 0.0000 | 2.91 | 14.661 | 12 |
| 155 | Si 13 | 0.0199 −0.0024 −0.0000 | 6.76 | 31.642 | 12 |
| 156 | Si 13 | −0.0005 0.0000 0.0200 | 3.56 | 18.631 | 12 |
| 157 | Si 15 | 0.0000 0.0200 0.0000 | 2.89 | 14.559 | 12 |
| 158 | Si 15 | 0.0199 −0.0024 −0.0000 | 4.40 | 22.273 | 12 |
| 159 | Si 15 | −0.0005 0.0000 0.0200 | 5.43 | 29.754 | 13 |
| 160 | Si 17 | 0.0000 0.0200 0.0000 | 2.69 | 13.524 | 12 |
| 161 | Si 17 | 0.0199 −0.0024 −0.0000 | 3.53 | 15.053 | 12 |
| 162 | Si 17 | −0.0005 0.0000 0.0200 | 3.45 | 17.132 | 12 |
| 163 | Si 19 | 0.0000 0.0200 0.0000 | 2.96 | 14.820 | 12 |
| 164 | Si 19 | 0.0199 −0.0024 −0.0000 | 5.46 | 27.644 | 12 |
| 165 | Si 19 | −0.0005 0.0000 0.0200 | 4.75 | 22.674 | 12 |
| 166 | Si 21 | 0.0000 0.0200 0.0000 | 2.93 | 14.627 | 12 |
| 167 | Si 21 | 0.0199 −0.0024 −0.0000 | 6.38 | 33.132 | 12 |
| 168 | Si 21 | −0.0005 0.0000 0.0200 | 4.13 | 19.311 | 13 |
| 169 | Si 23 | 0.0000 0.0200 0.0000 | 2.64 | 13.228 | 12 |
| 170 | Si 23 | 0.0199 −0.0024 −0.0000 | 2.36 | 13.349 | 12 |
| 171 | Si 23 | −0.0005 0.0000 0.0200 | 3.34 | 18.687 | 12 |
| 172 | Se 25 | 0.0000 0.0200 0.0000 | 0.90 | 4.998 | 12 |
| 173 | Se 25 | 0.0199 −0.0024 −0.0000 | 1.60 | 7.428 | 12 |
| 174 | Se 25 | −0.0005 0.0000 0.0200 | 2.60 | 12.950 | 12 |
| 175 | Se 27 | 0.0000 0.0200 0.0000 | 2.47 | 12.203 | 12 |
| 176 | Se 27 | 0.0199 −0.0024 −0.0000 | 1.68 | 7.485 | 12 |
| 177 | Se 27 | −0.0005 0.0000 0.0200 | 1.01 | 7.111 | 12 |
| 178 | Se 29 | 0.0000 0.0200 0.0000 | 1.28 | 6.413 | 12 |
| 179 | Se 29 | 0.0199 −0.0024 −0.0000 | 1.66 | 6.863 | 12 |
| 180 | Se 29 | −0.0005 0.0000 0.0200 | 2.24 | 13.444 | 12 |
| 181 | Se 31 | 0.0000 0.0200 0.0000 | 2.23 | 11.178 | 12 |
| 182 | Se 31 | 0.0199 −0.0024 −0.0000 | 1.10 | 6.547 | 12 |
| 183 | Se 31 | −0.0005 0.0000 0.0200 | 1.71 | 7.568 | 12 |
| 184 | Se 33 | 0.0000 0.0200 0.0000 | 0.98 | 4.393 | 12 |
| 185 | Se 33 | 0.0199 −0.0024 −0.0000 | 2.27 | 12.546 | 12 |
| 186 | Se 33 | −0.0005 0.0000 0.0200 | 1.95 | 9.310 | 12 |
| 187 | Se 35 | 0.0000 0.0200 0.0000 | 1.05 | 5.322 | 12 |
| 188 | Se 35 | 0.0199 −0.0024 −0.0000 | 2.34 | 12.581 | 12 |
| 189 | Se 35 | −0.0005 0.0000 0.0200 | 1.68 | 6.632 | 12 |
| 190 | Se 37 | 0.0000 0.0200 0.0000 | 1.45 | 7.120 | 12 |
| 191 | Se 37 | 0.0199 −0.0024 −0.0000 | 1.69 | 6.296 | 12 |
| 192 | Se 37 | −0.0005 0.0000 0.0200 | 2.37 | 10.339 | 12 |
| 193 | Se 39 | 0.0000 0.0200 0.0000 | 1.47 | 7.519 | 12 |
| 194 | Se 39 | 0.0199 −0.0024 −0.0000 | 0.79 | 5.852 | 13 |
| 195 | Se 39 | −0.0005 0.0000 0.0200 | 1.49 | 9.735 | 12 |
| 196 | Se 41 | 0.0000 0.0200 0.0000 | 2.49 | 12.389 | 13 |
| 197 | Se 41 | 0.0199 −0.0024 −0.0000 | 0.98 | 5.776 | 12 |
| 198 | Se 41 | −0.0005 0.0000 0.0200 | 1.41 | 8.426 | 12 |
| 199 | Se 43 | 0.0000 0.0200 0.0000 | 1.01 | 5.003 | 12 |
| 200 | Se 43 | 0.0199 −0.0024 −0.0000 | 1.46 | 7.085 | 12 |
| 201 | Se 43 | −0.0005 0.0000 0.0200 | 2.61 | 13.843 | 12 |
| 202 | Se 45 | 0.0000 0.0200 0.0000 | 2.35 | 12.079 | 12 |
| 203 | Se 45 | 0.0199 −0.0024 −0.0000 | 2.78 | 12.255 | 13 |
| 204 | Se 45 | −0.0005 0.0000 0.0200 | 0.51 | 2.264 | 12 |
| 205 | Se 47 | 0.0000 0.0200 0.0000 | 1.09 | 4.921 | 12 |
| 206 | Se 47 | 0.0199 −0.0024 −0.0000 | 2.09 | 10.299 | 12 |
| 207 | Se 47 | −0.0005 0.0000 0.0200 | 2.17 | 11.007 | 12 |
| 208 | Se 49 | 0.0000 0.0200 0.0000 | 2.16 | 10.780 | 12 |
| 209 | Se 49 | 0.0199 −0.0024 −0.0000 | 0.41 | 2.000 | 12 |
| 210 | Se 49 | −0.0005 0.0000 0.0200 | 2.65 | 11.639 | 13 |
| 211 | Se 51 | 0.0000 0.0200 0.0000 | 0.99 | 5.166 | 12 |
| 212 | Se 51 | 0.0199 −0.0024 −0.0000 | 2.52 | 13.400 | 12 |
| 213 | Se 51 | −0.0005 0.0000 0.0200 | 1.85 | 7.087 | 12 |
| 214 | Se 53 | 0.0000 0.0200 0.0000 | 0.91 | 4.473 | 13 |
| 215 | Se 53 | 0.0199 −0.0024 −0.0000 | 1.39 | 7.337 | 12 |
| 216 | Se 53 | −0.0005 0.0000 0.0200 | 2.60 | 12.760 | 12 |
| 217 | Se 55 | 0.0000 0.0200 0.0000 | 1.58 | 8.115 | 12 |
| 218 | Se 55 | 0.0199 −0.0024 −0.0000 | 2.26 | 8.937 | 12 |
| 219 | Se 55 | −0.0005 0.0000 0.0200 | 1.75 | 9.132 | 12 |
| 220 | Se 57 | 0.0000 0.0200 0.0000 | 1.39 | 6.924 | 12 |
| 221 | Se 57 | 0.0199 −0.0024 −0.0000 | 1.04 | 7.943 | 12 |
| 222 | Se 57 | −0.0005 0.0000 0.0200 | 1.59 | 7.206 | 12 |
| 223 | Se 59 | 0.0000 0.0200 0.0000 | 2.60 | 12.734 | 12 |
| 224 | Se 59 | 0.0199 −0.0024 −0.0000 | 1.48 | 8.629 | 12 |
| 225 | Se 59 | −0.0005 0.0000 0.0200 | 1.01 | 5.679 | 12 |
| 226 | Se 61 | 0.0000 0.0200 0.0000 | 1.31 | 6.601 | 12 |
| 227 | Se 61 | 0.0199 −0.0024 −0.0000 | 2.01 | 9.453 | 12 |
| 228 | Se 61 | −0.0005 0.0000 0.0200 | 1.79 | 10.589 | 12 |
| 229 | Se 63 | 0.0000 0.0200 0.0000 | 2.41 | 12.054 | 12 |
| 230 | Se 63 | 0.0199 −0.0024 −0.0000 | 2.20 | 10.135 | 12 |
| 231 | Se 63 | −0.0005 0.0000 0.0200 | 0.65 | 4.262 | 12 |
| 232 | Se 65 | 0.0000 0.0200 0.0000 | 1.29 | 6.443 | 12 |
| 233 | Se 65 | 0.0199 −0.0024 −0.0000 | 1.73 | 7.107 | 12 |
| 234 | Se 65 | −0.0005 0.0000 0.0200 | 2.34 | 13.322 | 12 |
| 235 | Se 67 | 0.0000 0.0200 0.0000 | 2.12 | 10.704 | 12 |
| 236 | Se 67 | 0.0199 −0.0024 −0.0000 | 0.38 | 2.177 | 13 |
| 237 | Se 67 | −0.0005 0.0000 0.0200 | 2.60 | 11.525 | 12 |
| 238 | Se 69 | 0.0000 0.0200 0.0000 | 0.90 | 4.403 | 12 |
| 239 | Se 69 | 0.0199 −0.0024 −0.0000 | 2.96 | 14.663 | 13 |
| 240 | Se 69 | −0.0005 0.0000 0.0200 | 1.40 | 7.011 | 12 |
| 241 | Se 71 | 0.0000 0.0200 0.0000 | 1.16 | 5.392 | 12 |
| 242 | Se 71 | 0.0199 −0.0024 −0.0000 | 2.06 | 11.565 | 12 |
| 243 | Se 71 | −0.0005 0.0000 0.0200 | 2.03 | 7.984 | 12 |
| 244 | Se 73 | 0.0000 0.0200 0.0000 | 1.38 | 7.207 | 12 |
| 245 | Se 73 | 0.0199 −0.0024 −0.0000 | 1.63 | 6.433 | 12 |
| 246 | Se 73 | −0.0005 0.0000 0.0200 | 2.56 | 10.520 | 12 |
| 247 | Se 75 | 0.0000 0.0200 0.0000 | 1.59 | 7.464 | 12 |
| 248 | Se 75 | 0.0199 −0.0024 −0.0000 | 0.81 | 5.483 | 12 |
| 249 | Se 75 | −0.0005 0.0000 0.0200 | 1.57 | 10.003 | 12 |
| 250 | Se 77 | 0.0000 0.0200 0.0000 | 2.44 | 12.333 | 13 |
| 251 | Se 77 | 0.0199 −0.0024 −0.0000 | 0.46 | 2.389 | 12 |
| 252 | Se 77 | −0.0005 0.0000 0.0200 | 2.19 | 12.017 | 12 |
| 253 | Zr 79 | 0.0000 0.0200 0.0000 | 2.38 | 12.498 | 12 |
| 254 | Zr 79 | 0.0199 −0.0024 −0.0000 | 1.42 | 10.974 | 12 |
| 255 | Zr 79 | −0.0005 0.0000 0.0200 | 2.15 | 9.013 | 12 |
| 256 | Zr 81 | 0.0000 0.0200 0.0000 | 2.38 | 12.566 | 12 |
| 257 | Zr 81 | 0.0199 −0.0024 −0.0000 | 2.95 | 10.609 | 12 |
| 258 | Zr 81 | −0.0005 0.0000 0.0200 | 2.06 | 10.619 | 12 |
| 259 | Zr 83 | 0.0000 0.0200 0.0000 | 2.40 | 12.862 | 12 |
| 260 | Zr 83 | 0.0199 −0.0024 −0.0000 | 2.31 | 10.039 | 12 |
| 261 | Zr 83 | −0.0005 0.0000 0.0200 | 2.89 | 11.172 | 12 |
| 262 | Zr 85 | 0.0000 0.0200 0.0000 | 2.62 | 12.982 | 12 |
| 263 | Zr 85 | 0.0199 −0.0024 −0.0000 | 1.80 | 11.072 | 12 |
| 264 | Zr 85 | −0.0005 0.0000 0.0200 | 1.50 | 9.517 | 12 |
| 265 | Zr 87 | 0.0000 0.0200 0.0000 | 2.50 | 12.682 | 12 |
| 266 | Zr 87 | 0.0199 −0.0024 −0.0000 | 1.23 | 10.532 | 12 |
| 267 | Zr 87 | −0.0005 0.0000 0.0200 | 1.84 | 9.619 | 12 |
| 268 | Zr 89 | 0.0000 0.0200 0.0000 | 2.34 | 12.036 | 12 |
| 269 | Zr 89 | 0.0199 −0.0024 −0.0000 | 2.91 | 10.575 | 12 |
| 270 | Zr 89 | −0.0005 0.0000 0.0200 | 2.21 | 10.831 | 12 |

## The run that the report quotes

```
DAV:   7    -0.134950082342E+04    0.14943E-04   -0.25986E-03  2296   0.131E-01    0.623E-02
DAV:   8    -0.134950079157E+04    0.31848E-04   -0.52039E-04  2248   0.777E-02    0.271E-02
DAV:   9    -0.134950082250E+04   -0.30929E-04   -0.27433E-04  2200   0.306E-02    0.214E-02
DAV:  10    -0.134950082704E+04   -0.45411E-05   -0.54036E-05  2152   0.261E-02    0.822E-03
DAV:  11    -0.134950084319E+04   -0.16145E-04   -0.36489E-05  1824   0.102E-02    0.514E-03
DAV:  12    -0.134950084591E+04   -0.27169E-05   -0.30880E-06  1256   0.630E-03    0.295E-03
DAV:  13    -0.134950084691E+04   -0.10028E-05   -0.46790E-06  1304   0.478E-03
   1 F= -.13495008E+04 E0= -.13495008E+04  d E =-.122149E-35
```

```
  FREE ENERGIE OF THE ION-ELECTRON SYSTEM (eV)
  ---------------------------------------------------
  free  energy   TOTEN  =     -1349.50084691 eV

  energy  without entropy=    -1349.50084691  energy(sigma->0) =    -1349.50084691
 POSITION                                       TOTAL-FORCE (eV/Angst)
 -----------------------------------------------------------------------------------
     -8.78461     -0.00000     -0.52166         0.010339     -0.000390     -0.003113
     -8.78461     -3.58293     -0.52166         0.009932     -0.000438     -0.003248
     -1.28815      0.00237    -16.20744         1.052628     -0.006155     -0.048949
     -1.26829     -3.58293    -16.20747         0.035016      0.000814     -0.007580
    -13.72254      0.00000     -8.37494        -0.002346     -0.000605     -0.010154
    -13.72254     -3.58293     -8.37494        -0.002296     -0.000639     -0.010160
     -7.15595     -0.00000     -0.60383        -0.023793      0.000304      0.010711
     -7.15595     -3.58293     -0.60383        -0.024097      0.000355      0.010682
     -2.86138     -0.00000    -16.51730        -0.505346      0.002991     -0.104366
     -2.86138     -3.58293    -16.51730        -0.024408     -0.001817      0.000992
     -1.18856     -1.79147     -4.72226         0.009465     -0.000556      0.017015
     -1.18856     -5.37440     -4.72226         0.009446     -0.000232      0.017015
      0.26304      0.00000    -16.76176        -0.414607      0.005073      0.134574
      0.26304     -3.58293    -16.76176        -0.049556     -0.000667     -0.003811
    -14.48218      0.00000     -9.82050         0.002565      0.000447      0.024939
    -14.48218     -3.58293     -9.82050         0.002595      0.000600      0.024911
     -7.72248     -1.79147    -16.75708        -0.017979     -0.000066     -0.005664
     -7.72248     -5.37440    -16.75708        -0.018487      0.000846     -0.005304
    -12.30193     -0.00000     -7.57960         0.005157     -0.000446     -0.010316
    -12.30193     -3.58293     -7.57960         0.005155     -0.000361     -0.010318
    -10.21529     -0.00000     -1.29370         0.011135     -0.000810     -0.010965
    -10.21529     -3.58293     -1.29370         0.011301     -0.000583     -0.010885
     -5.31138     -1.79146    -10.26617         0.016046     -0.000173      0.018124
     -5.31138     -5.37439    -10.26617         0.016063      0.000214      0.018105
     -6.34687      0.00000     -2.72576        -0.005098      0.004603     -0.002529
     -6.34687     -3.58293     -2.72576        -0.005136      0.004602     -0.002672
     -3.88124     -1.79147    -15.50776        -0.028028     -0.021790      0.016032
     -3.88124     -5.37440    -15.50776        -0.031996      0.019752      0.016339
     -3.16619      0.00000    -18.77746        -0.025073     -0.001194     -0.005277
     -3.16619     -3.58293    -18.77746        -0.009342     -0.000005      0.015391
     -6.75996      0.00000    -17.84565         0.009021      0.000022     -0.009383
     -6.75996     -3.58293    -17.84565         0.007530      0.000326     -0.009695
     -2.58880     -1.79147     -2.94860         0.010621     -0.005749     -0.003152
     -2.58880     -5.37440     -2.94860         0.010612     -0.005609     -0.003162
    -14.28410     -0.00000     -3.48156         0.010357      0.000443     -0.017526
    -14.28410     -3.58293     -3.48156         0.010380      0.000706     -0.017499
     -2.82327      0.00000     -0.09602        -0.017394     -0.001845     -0.020969
     -2.82327     -3.58293     -0.09602        -0.021433     -0.001920     -0.017265
    -14.82634      0.00000     -0.09974         0.022162      0.001823      0.025561
    -14.82634     -3.58293     -0.09974         0.022241      0.000347      0.025788
     -5.80808     -1.79147    -21.16054         0.009028     -0.001284      0.013935
     -5.80808     -5.37440    -21.16054         0.009028     -0.001060      0.013949
      0.44205     -0.00000    -19.02007        -0.006502     -0.001600      0.026481
      0.44205     -3.58293    -19.02007         0.004163     -0.000885      0.011634
     -0.88382      0.00000    -10.00151        -0.017017      0.003047     -0.004086
     -0.88382     -3.58293    -10.00151        -0.017047      0.003062     -0.004057
    -13.06866      0.00000    -11.58341        -0.002493     -0.005511      0.000655
    -13.06866     -3.58293    -11.58341        -0.002514     -0.005584      0.000651
     -5.08161      0.00000    -11.70800        -0.000198     -0.000804     -0.017234
     -5.08161     -3.58293    -11.70800        -0.000210     -0.000793     -0.017279
     -9.99451     -1.79147    -16.85642         0.003198      0.001525     -0.021725
     -9.99451     -5.37440    -16.85642         0.003808      0.001515     -0.021519
     -7.55312     -1.79146    -14.49149         0.001399     -0.001308     -0.000401
     -7.55312     -5.37439    -14.49149         0.001366     -0.001627     -0.000337
    -11.46084     -1.79147    -13.83059        -0.029019      0.001890     -0.000576
    -11.46084     -5.37440    -13.83059        -0.026055      0.001794      0.002702
     -9.15392      0.00000    -11.94569         0.027574     -0.001049     -0.006891
     -9.15392     -3.58293    -11.94569         0.027556     -0.000362     -0.006983
    -13.63873      0.00000    -15.85461        -0.010084      0.017045      0.016746
    -13.63873     -3.58293    -15.85461        -0.006135     -0.022359      0.016303
    -10.55041     -0.00000     -9.03370        -0.004926      0.000178      0.015953
    -10.55041     -3.58293     -9.03370        -0.004916      0.000414      0.015949
    -11.50648     -1.79146     -0.65113        -0.009541     -0.000524      0.010173
    -11.50648     -5.37439     -0.65113        -0.009527     -0.000550      0.010105
     -9.87661      0.00000     -3.54350        -0.016420     -0.000380      0.014232
     -9.87661     -3.58293     -3.54350        -0.016428     -0.000430      0.014205
     -1.40430     -0.00000     -6.16870         0.002625      0.000723     -0.015625
     -1.40430     -3.58293     -6.16870         0.002636      0.000711     -0.015774
     -7.16378     -1.79146     -8.96347        -0.003589     -0.001252      0.000388
     -7.16378     -5.37439     -8.96347        -0.003604     -0.001304      0.000359
     -3.83580     -1.79147     -8.52304         0.013367     -0.004601     -0.020404
     -3.83580     -5.37440     -8.52304         0.013360     -0.004665     -0.020419
     -8.19583     -0.00000     -6.21633        -0.017656      0.002534     -0.024600
     -8.19583     -3.58293     -6.21633        -0.017655      0.002541     -0.024628
     -5.29562     -1.79146     -5.42676         0.014628     -0.005404      0.022753
     -5.29562     -5.37439     -5.42676         0.014632     -0.005409      0.022749
    -12.16018     -1.79147     -6.15144         0.001235      0.000895      0.011088
    -12.16018     -5.37440     -6.15144         0.001259      0.000889      0.011065
     -1.44896     -1.79147    -20.05450         0.022817      0.004762     -0.016494
     -1.44896     -5.37440    -20.05450         0.022870      0.003133     -0.016320
     -0.67821     -0.00000     -1.86245        -0.043681      0.005439      0.000235
     -0.67821     -3.58293     -1.86245        -0.042849      0.005552      0.000730
    -10.95210     -1.79146    -11.11606        -0.014413      0.008306     -0.029312
    -10.95210     -5.37439    -11.11606        -0.014342      0.008220     -0.030538
     -9.73323     -0.00000    -14.69903         0.027989      0.000023      0.019623
     -9.73323     -3.58293    -14.69903         0.027817     -0.002765      0.019542
     -7.86199     -1.79146     -4.28070         0.044818      0.000515      0.005856
     -7.86199     -5.37439     -4.28070         0.044806      0.000590      0.005856
     -5.65583     -0.00000     -7.34549        -0.039252      0.001980     -0.005484
     -5.65583     -3.58293     -7.34549        -0.039256      0.002013     -0.005451
 -----------------------------------------------------------------------------------
    total drift:                                0.002101      0.035237      0.011207
```

## Frequencies at the wave vectors that the supercell holds, in THz

(0.500, 0.000, 0.000): 1.03 1.15 1.32 1.93 2.01 2.10 2.20 2.21 2.28 2.59 2.63 2.70 2.78 2.78 2.85 2.89 2.90 2.91 2.92 2.93 2.95 2.97 2.99 3.03 3.09 3.11 3.13 3.33 3.33 3.36 3.38 3.39 3.43 3.47 3.50 3.51 3.87 3.93 3.96 4.03 4.10 4.12 4.18 4.19 4.20 4.22 4.24 4.25 4.33 4.38 4.49 4.49 4.54 4.56 4.65 4.65 4.68 4.87 4.94 4.96 4.98 4.99 5.05 5.06 5.08 5.09 5.10 5.15 5.17 5.28 5.30 5.32 5.34 5.35 5.45 5.79 5.99 6.05 6.10 6.10 6.18 6.22 6.22 6.30 6.32 6.34 6.42 6.45 6.52 6.59 6.78 6.81 6.82 7.45 7.47 7.50 7.64 7.64 7.69 7.72 7.72 7.76 8.73 8.76 8.87 8.95 8.96 9.02 11.88 11.94 12.03 12.08 12.13 12.14 12.39 12.45 12.50 12.51 12.54 12.54 12.60 12.63 12.66 13.18 13.20 13.22 13.49 13.54 13.55 19.73 19.78 19.81 30.41 30.72 31.01

Further known sources of error: the phonons' missing dipole–dipole term.
